# Thermal conductivity of the lattice: KRbTlV3Cl9, polymorph F3

The nominal charges in KRbTlV3Cl9 are K +1, Rb +1, Tl +1, V +2 and Cl -1.

Thermal conductivity of the lattice of polymorph F3, from three-phonon and isotope scattering in the learned potential (phono3py, relaxation times, with the terms between branches)
Polymorph F3 is an ensemble of orderings. The values are for ordering F3-1213 (P1, 60 atoms), ordering F3-448 (P1, 60 atoms) and ordering F3-88 (P1, 60 atoms), which stand for 46%, 37% and 17% of its weight at 300 K, each for itself and for any uncalculated orderings that are assigned to it. Its values are their averages with those weights, scaled to add up to one, at every temperature, and a spread is their weighted standard deviation. Each is a periodic ordering, so disorder within a crystal isn't included.
| T (K) | Mean over directions (W/(m K)) | Share from coherence between branches | Spread among orderings |
| --- | --- | --- | --- |
| 100 | 0.944 | 48% | 0.049 |
| 200 | 0.860 | 56% | 0.034 |
| 300 | 0.723 | 61% | 0.023 |
| 600 | 0.505 | 70% | 0.011 |
| 900 | 0.416 | 75% | 0.0077 |

At 300 K, in W/(m K)
| Mean | Error bar | Along a in ordering F3-1213 | Along b in ordering F3-1213 | Along c in ordering F3-1213 | Mean with 30 nm grains |
| --- | --- | --- | --- | --- | --- |
| 0.72 | ±0.07 | 0.232 | 1.64 | 0.506 | 0.706 |

Sources of the error bar of ordering F3-1213, added in quadrature
| Source | Arithmetic | Change (W/(m K)) |
| --- | --- | --- |
| Mesh, carried on to an endless one | (0.701 − 0.680)/(∛(64/27) − 1) | 0.063 |
| Range of the constants | 0.690 − 0.680 | 0.010 |

Diffusivity κ/C and effusivity √(κC) of ordering F3-1213, from the mean conductivity and the harmonic heat capacity
| T (K) | κ (W/(m K)) | C (MJ/(m³ K)) | Diffusivity (mm²/s) | Effusivity (W √s/(m² K)) |
| --- | --- | --- | --- | --- |
| 100 | 0.897 | 1.10 | 0.814 | 990 |
| 300 | 0.701 | 1.58 | 0.444 | 1050 |
| 600 | 0.494 | 1.65 | 0.299 | 900 |

The modes of ordering F3-1213 at 300 K, with medians weighted by the heat carried as particles
| Median frequency (THz) | Speed (km/s) | Lifetime (ps) | Mean free path (nm) |
| --- | --- | --- | --- |
| 5.7 | 1.27 | 1.3 | 1.5 |

Anharmonicity of ordering F3-1213
| T (K) | Width ÷ frequency, capped at 100%, mean by heat capacity | Heat capacity in overdamped modes | Anharmonic share of the rms force |
| --- | --- | --- | --- |
| 100 | 3.4% | 0.0% | 20% |
| 300 | 8.3% | 0.0% | 37% |
| 600 | 16.1% | 0.1% | 55% |

Limits and warnings
The bar is the mean's alone, and covers the mesh and the range of the third-order constants, but those constants weren't tested against DFT for ordering F3-1213, ordering F3-448 or ordering F3-88. It doesn't cover the harmonic supercell's size, four-phonon scattering, the shift of frequencies with temperature or defects, which may matter more.
The error bar is the weighted mean of the orderings' own, which are 0.064 for ordering F3-1213, 0.073 for ordering F3-448 and 0.091 for ordering F3-88.
In ordering F3-1213 the modes' widths at 300 K average 8% of their frequencies, counting none as over 100%, and modes wider than their frequency hold 0.0% of the heat capacity. The theory takes the widths to be small, so the value is far rougher than its bar.
The potential has no spins, so magnetic order, its heat capacity and its coupling to the lattice are left out.
In ordering F3-1213 55% of the rms force at 600 K isn't harmonic, so its values at that temperature and above are rough.
For K in ordering F3-1213 40% of the rms force isn't harmonic at 100 K, so that element's motion is rough from there.
In ordering F3-448 52% of the rms force at 600 K isn't harmonic, so its values at that temperature and above are rough.
For K in ordering F3-448 68% of the rms force isn't harmonic at 300 K, so that element's motion is rough from there.
In ordering F3-88 54% of the rms force at 600 K isn't harmonic, so its values at that temperature and above are rough.
For K in ordering F3-88 63% of the rms force isn't harmonic at 300 K, so that element's motion is rough from there.
No separate long-range electric term is added to the phonons, so the splitting of longitudinal from transverse optical modes is missing at Γ and rough near it.
The values are for a perfect crystal, and assume that the phase survives at each temperature.

Wall time and hardware
The test of anharmonicity, the third-order constants and phono3py's three runs, in the learned potential, for ordering F3-1213 (60 atoms in the cell): 1,875 s on one H100 and 20 CPU cores, both shared with up to five other calculations.
The test of anharmonicity, the third-order constants and phono3py's three runs, in the learned potential, for ordering F3-448 (60 atoms in the cell): 2,065 s on one H100 and 20 CPU cores, both shared with up to five other calculations.
The test of anharmonicity, the third-order constants and phono3py's three runs, in the learned potential, for ordering F3-88 (60 atoms in the cell): 1,753 s on one H100 and 20 CPU cores, both shared with up to five other calculations.




Further known sources of error: the mesh of k-points or wave vectors.